# A search for the first reaction for F1-8: Cs3MgZnNiF9

Its self-consistent runs, the preliminary ones and those for corrections included. Energies and band edges depend on the cutoff and k-points, and different programs and functionals share no zero
| Program | Functional | Cutoff (eV) | Cell | Å³/atom | k-points | Energy (eV) | Pressure (GPa) | Largest force (eV/Å) |
| --- | --- | --- | --- | --- | --- | --- | --- | --- |
| VASP | r2scan+rvv10 (spin) | 500 | Cs3Mg3F9 | 16.094 | 5 | −169.57015 |  | 0.0661 |
| VASP | r2scan+rvv10 | 600 | Cs3Mg3F9 | 15.730 | 4 | −169.55766 | −0.068 | 0.0032 |
| VASP | r2scan+rvv10 | 600 | Cs3Mg3F9 | 15.730 | 16 | −169.55748 | −0.017 | 0.0032 |
| VASP | r2scan+rvv10 (spin) | 500 | Cs2Ni2F6 | 17.634 | 9 | −120.29182 |  | 0.0283 |
| VASP | r2scan+rvv10 (spin) | 600 | Cs2Ni2F6 | 16.860 | 6 | −120.33778 | 0.087 | 0.0014 |
| VASP | r2scan+rvv10 | 500 | Cs2Ni2F6 | 16.860 | 9 | −116.00365 |  | 0.0495 |
| VASP | r2scan+rvv10 (spin) | 500 | Cs2Ni2F6 | 16.860 | 9 | −120.31412 |  | 0.0164 |
| VASP | r2scan+rvv10 (spin) | 500 | Cs2Ni2F6 | 16.860 | 9 | −120.29756 |  | 0.0174 |
| VASP | r2scan+rvv10 (spin) | 500 | Cs4Ni4F12 | 16.860 | 12 | −240.60492 |  | 0.0279 |
| VASP | r2scan+rvv10 (spin) | 500 | Cs2Ni2F6 | 16.860 | 12 | −120.31647 |  | 0.0155 |
| VASP | r2scan+rvv10 (spin) | 600 | Cs2Ni2F6 | 16.860 | 20 | −120.33827 | 0.107 | 0.0018 |
| VASP | r2scan+rvv10 (spin) | 500 | Cs3Zn3F9 | 16.471 | 5 | −172.07350 |  | 0.0624 |
| VASP | r2scan+rvv10 | 600 | Cs3Zn3F9 | 16.168 | 4 | −172.04168 | 0.020 | 0.0035 |
| VASP | r2scan+rvv10 | 600 | Cs3Zn3F9 | 16.168 | 16 | −172.04210 | 0.034 | 0.0036 |
| VASP | r2scan+rvv10 (spin) | 500 | Mg2F4 | 10.794 | 15 | −42.63151 |  | 0.0286 |
| VASP | r2scan+rvv10 | 600 | Mg2F4 | 10.663 | 12 | −42.62252 | −0.068 | 0.0003 |
| VASP | r2scan+rvv10 | 600 | Mg2F4 | 10.663 | 42 | −42.62253 | −0.066 | 0.0005 |
| VASP | r2scan+rvv10 (spin) | 500 | Cs2Ni1F4 | 18.238 | 9 | −95.23220 |  | 0.0278 |
| VASP | r2scan+rvv10 (spin) | 600 | Cs2Ni1F4 | 18.010 | 8 | −95.24961 | 0.093 | 0.0023 |
| VASP | r2scan+rvv10 | 500 | Cs2Ni1F4 | 18.010 | 9 | −93.73828 |  | 0.4612 |
| VASP | r2scan+rvv10 (spin) | 500 | Cs2Ni1F4 | 18.010 | 9 | −95.23767 |  | 0.0174 |
| VASP | r2scan+rvv10 (spin) | 500 | Cs4Ni2F8 | 18.010 | 12 | −190.59183 |  | 0.0221 |
| VASP | r2scan+rvv10 (spin) | 500 | Cs2Ni1F4 | 18.010 | 12 | −95.23608 |  | 0.0188 |
| VASP | r2scan+rvv10 (spin) | 500 | Cs4Ni2F8 | 18.010 | 6 | −190.44454 |  | 0.0108 |
| VASP | r2scan+rvv10 (spin) | 500 | Cs4Ni2F8 | 18.010 | 13 | −190.53342 |  | 0.0062 |
| VASP | r2scan+rvv10 (spin) | 500 | Cs2Ni1F4 | 18.010 | 14 | −95.23952 |  | 0.0191 |
| VASP | r2scan+rvv10 (spin) | 600 | Cs4Ni2F8 | 18.010 | 22 | −190.62544 | −0.275 | 0.0356 |
| VASP | r2scan+rvv10 (spin) | 500 | Cs8Zn6F20 | 18.261 | 6 | −414.40086 |  | 0.0733 |
| VASP | r2scan+rvv10 | 600 | Cs8Zn6F20 | 17.822 | 6 | −414.35885 | 0.003 | 0.0167 |
| VASP | r2scan+rvv10 | 600 | Cs8Zn6F20 | 17.822 | 15 | −414.35894 | 0.056 | 0.0169 |
| VASP | r2scan+rvv10 (spin) | 500 | Si8C8 | 10.349 | 7 | −153.65641 |  | 0.0228 |
| VASP | r2scan+rvv10 | 600 | Si8C8 | 10.296 | 5 | −153.57508 | 0.012 | 0.0018 |
| VASP | r2scan+rvv10 | 600 | Si8C8 | 10.296 | 28 | −153.70721 | −0.020 | 0.0181 |
| VASP | r2scan+rvv10 (spin) | 500 | Si1C1 | 10.343 | 16 | −19.20202 |  | 0.0000 |
| VASP | r2scan+rvv10 | 600 | Si1C1 | 10.300 | 10 | −19.17988 | 0.014 | 0.0000 |
| VASP | r2scan+rvv10 | 600 | Si1C1 | 10.300 | 47 | −19.21317 | −0.073 | 0.0000 |
| VASP | r2scan+rvv10 (spin) | 500 | Si16C16 | 10.354 | 7 | −307.31152 |  | 0.0319 |
| VASP | r2scan+rvv10 | 600 | Si16C16 | 10.295 | 5 | −307.14578 | 0.015 | 0.0020 |
| VASP | r2scan+rvv10 | 600 | Si16C16 | 10.295 | 14 | −307.41303 | −0.006 | 0.0165 |
| VASP | r2scan+rvv10 (spin) | 500 | Zn1Ni1 | 11.581 | 30 | −21.33006 |  | 0.0000 |
| VASP | r2scan+rvv10 | 600 | Zn1Ni1 | 11.433 | 90 | −21.37925 | 0.107 | 0.0000 |
| VASP | r2scan+rvv10 (spin) | 500 | Zn1Ni1 | 11.433 | 164 | −21.35318 |  | 0.0000 |
| VASP | r2scan+rvv10 | 500 | Zn1Ni1 | 11.433 | 164 | −21.35317 |  | 0.0000 |
| VASP | r2scan+rvv10 | 600 | Zn1Ni1 | 11.433 | 420 | −21.38068 | 0.104 | 0.0000 |
| VASP | r2scan+rvv10 (spin) | 500 | Zn2Ni6C1 | 10.497 | 8 | −102.41505 |  | 0.0617 |
| VASP | r2scan+rvv10 | 600 | Zn2Ni6C1 | 10.380 | 10 | −102.64732 | 0.028 | 0.0172 |
| VASP | r2scan+rvv10 (spin) | 500 | Zn2Ni6C1 | 10.380 | 20 | −102.50010 |  | 0.0089 |
| VASP | r2scan+rvv10 | 500 | Zn2Ni6C1 | 10.380 | 20 | −102.50010 |  | 0.0120 |
| VASP | r2scan+rvv10 | 600 | Zn2Ni6C1 | 10.380 | 29 | −102.68471 | −0.121 | 0.0117 |
| VASP | r2scan+rvv10 (spin) | 500 | Cs2Si1F6 | 19.449 | 4 | −109.22787 |  | 0.0733 |
| VASP | r2scan+rvv10 | 600 | Cs2Si1F6 | 18.784 | 3 | −109.21587 | 0.036 | 0.0038 |
| VASP | r2scan+rvv10 | 600 | Cs2Si1F6 | 18.784 | 10 | −109.21570 | 0.010 | 0.0042 |
| VASP | r2scan+rvv10 (spin) | 500 | Cs7Mg6F19 | 17.073 | 4 | −374.34060 |  | 0.0885 |
| VASP | r2scan+rvv10 | 600 | Cs7Mg6F19 | 16.599 | 4 | −374.31665 | 0.082 | 0.0055 |
| VASP | r2scan+rvv10 | 600 | Cs7Mg6F19 | 16.599 | 18 | −374.32055 | 0.064 | 0.0054 |
